# A search for hops corrected by DFT for F1-1: Ca3Sc2P4O16

Its self-consistent runs
| Program | Functional | Cutoff (eV) | Cell | Å³/atom | k-points | Energy (eV) | Pressure (GPa) | Largest force (eV/Å) |
| --- | --- | --- | --- | --- | --- | --- | --- | --- |
| VASP | r2scan+rvv10 (charge -3) | 600 | Ca12Sc7P16O64 | 12.749 | 1 | −1038.78793 | 4.083 | 1.9067 |
| VASP | r2scan+rvv10 (charge -3) | 600 | Ca12Sc7P16O64 | 12.749 | 1 | −1038.93422 | 4.280 | 1.5008 |
| VASP | r2scan+rvv10 (charge -3) | 600 | Ca12Sc7P16O64 | 12.749 | 1 | −1038.98000 | 4.336 | 0.4707 |
| VASP | r2scan+rvv10 (charge -3) | 600 | Ca12Sc7P16O64 | 12.749 | 1 | −1038.99942 | 4.298 | 0.3709 |
| VASP | r2scan+rvv10 (charge -3) | 600 | Ca12Sc7P16O64 | 12.749 | 1 | −1035.31627 | 4.004 | 5.2318 |
| VASP | r2scan+rvv10 (charge -3) | 600 | Ca12Sc7P16O64 | 12.749 | 1 | −1036.04574 | 4.257 | 1.0549 |
| VASP | r2scan+rvv10 (charge -3) | 600 | Ca12Sc7P16O64 | 12.749 | 1 | −1035.94943 | 4.433 | 1.2287 |
| VASP | r2scan+rvv10 (charge -3) | 600 | Ca12Sc7P16O64 | 12.749 | 1 | −1036.20313 | 4.241 | 0.3640 |
| VASP | r2scan+rvv10 (charge -3) | 600 | Ca12Sc7P16O64 | 12.749 | 1 | −1036.22499 | 4.314 | 0.3270 |
| VASP | r2scan+rvv10 (charge -3) | 600 | Ca12Sc7P16O64 | 12.749 | 1 | −1036.24285 | 4.325 | 0.2599 |
| VASP | r2scan+rvv10 (charge -3) | 600 | Ca12Sc7P16O64 | 12.749 | 1 | −1036.24177 | 4.360 | 0.2871 |
| VASP | r2scan+rvv10 (charge -3) | 600 | Ca12Sc7P16O64 | 12.749 | 1 | −1036.22687 | 4.341 | 0.1934 |
| VASP | r2scan+rvv10 (charge -3) | 600 | Ca12Sc7P16O64 | 12.749 | 1 | −1036.08071 | 4.245 | 3.4452 |
| VASP | r2scan+rvv10 (charge -3) | 600 | Ca12Sc7P16O64 | 12.749 | 1 | −1036.56570 | 4.384 | 0.6599 |
| VASP | r2scan+rvv10 (charge -3) | 600 | Ca12Sc7P16O64 | 12.749 | 1 | −1036.66236 | 4.444 | 0.4392 |
| VASP | r2scan+rvv10 (charge -3) | 600 | Ca12Sc7P16O64 | 12.749 | 1 | −1036.69964 | 4.580 | 0.1772 |
| VASP | r2scan+rvv10 (charge -3) | 600 | Ca12Sc7P16O64 | 12.749 | 1 | −1036.71202 | 4.563 | 0.2663 |

Further known sources of error: forms, sites, paths or phases that the search missed.
